# More states and competing phases in DFT: Er3Bi8Sb

DFT here is VASP in r²SCAN+rVV10.

S9, as DFT relaxed it:
Pm; a 10.339, b 4.243, c 16.751, α 90.0, β 90.6, γ 90.0
Er 1a 0.546 0.000 0.625
Er 1a 0.760 0.000 0.872
Er 1b 0.285 0.500 0.917
Er 1b 0.060 0.500 0.127
Er 1a 0.552 0.000 0.073
Er 1b 0.829 0.500 0.352
Bi 1a 0.915 0.000 0.667
Bi 1a 0.099 0.000 0.818
Bi 1a 0.778 0.000 0.493
Bi 1b 0.320 0.500 0.693
Bi 1b 0.720 0.500 0.726
Bi 1b 0.978 0.500 0.932
Bi 1a 0.451 0.000 0.808
Bi 1b 0.056 0.500 0.522
Bi 1b 0.551 0.500 0.471
Bi 1a 0.012 0.000 0.269
Bi 1a 0.860 0.000 0.057
Bi 1b 0.376 0.500 0.177
Bi 1b 0.193 0.500 0.354
Bi 1b 0.728 0.500 0.176
Bi 1a 0.569 0.000 0.285
Bi 1a 0.284 0.000 0.506
Sb 1b 0.582 0.500 0.945
Sb 1a 0.251 0.000 0.056
Er has 9 to 12 neighbours at 3.04–4.24 Å; Bi has 5 to 8 neighbours at 3.09–4.04 Å; Sb has 5 or 7 neighbours at 3.04–3.21 Å.

The relaxation of S9 on the coarser k-mesh, printed by the script:
step    energy/eV  volume/Å³  force/(eV/Å)  pressure/GPa  cycles
   1  -1189.74726    720.586        0.2623         0.525      13
   2  -1189.77298    735.094        0.2575        -0.517      17
   3  -1189.85228    732.568        0.1308         0.134      15
   4  -1189.86168    733.272        0.0611         0.073      13
   5  -1189.86762    734.185        0.0599        -0.023      14
   6  -1189.87116     734.82         0.033         0.023      13
   7  -1189.83896     734.82        0.1066        -0.032      13
   8  -1189.79777     720.22        0.1212         0.894      14
   9  -1189.84938    734.569        0.0404         -0.02      15
  10  -1189.85039    734.773        0.0513         0.001      13
  11  -1189.85211    734.843        0.0105        -0.023      13

VASP's OSZICAR for S9, on the final 8×3×2 k-mesh:
       N       E                     dE             d eps       ncg     rms          rms(c)
DAV:   1    -0.119008125289E+04   -0.11901E+04   -0.63524E+00 13328   0.225E+01    0.255E+00
DAV:   2    -0.118996424248E+04    0.11701E+00   -0.26310E+00 13008   0.193E+01    0.201E+00
DAV:   3    -0.118981435455E+04    0.14989E+00   -0.80463E-01 14968   0.917E+00    0.123E+00
DAV:   4    -0.118985415722E+04   -0.39803E-01   -0.32042E-01 15040   0.434E+00    0.911E-01
DAV:   5    -0.118986216339E+04   -0.80062E-02   -0.80199E-02 15168   0.269E+00    0.644E-01
DAV:   6    -0.118986535639E+04   -0.31930E-02   -0.21974E-02 14728   0.150E+00    0.173E-01
DAV:   7    -0.118986601430E+04   -0.65791E-03   -0.88283E-03 15424   0.813E-01    0.618E-02
DAV:   8    -0.118986616228E+04   -0.14798E-03   -0.23300E-03 15600   0.380E-01    0.496E-02
DAV:   9    -0.118986622325E+04   -0.60973E-04   -0.59613E-04 13408   0.206E-01    0.171E-02
DAV:  10    -0.118986623615E+04   -0.12892E-04   -0.15509E-04 10848   0.113E-01    0.130E-02
DAV:  11    -0.118986623794E+04   -0.17887E-05   -0.49351E-05  7472   0.661E-02
   1 F= -.11898662E+04 E0= -.11898476E+04  d E =-.372272E-01

S15, as DFT relaxed it:
P1; a 4.250, b 10.428, c 33.418, α 82.9, β 90.0, γ 90.0
Er 0.006 0.287 0.421
Er 0.506 0.805 0.395
Er 0.508 0.632 0.293
Er 0.008 0.104 0.317
Er 0.513 0.894 0.174
Er 0.005 0.484 0.537
Er 0.504 0.267 0.911
Er 0.001 0.786 0.889
Er 0.004 0.618 0.782
Er 0.004 0.478 0.674
Er 0.504 0.089 0.809
Er 0.004 0.854 0.673
Bi 0.502 0.093 0.024
Bi 0.506 0.502 0.387
Bi 0.006 0.962 0.448
Bi 0.294 0.482 0.036
Bi 0.507 0.174 0.114
Bi 0.984 0.745 0.992
Bi 0.505 0.315 0.493
Bi 0.006 0.611 0.447
Bi 0.522 0.704 0.096
Bi 0.009 0.384 0.120
Bi 0.508 0.539 0.181
Bi 0.507 0.310 0.265
Bi 0.011 0.703 0.221
Bi 0.010 0.112 0.208
Bi 0.021 0.915 0.098
Bi 0.511 0.956 0.265
Bi 0.007 0.405 0.323
Bi 0.006 0.125 0.535
Bi 0.003 0.486 0.877
Bi 0.481 0.941 0.941
Bi 0.004 0.191 0.625
Bi 0.505 0.747 0.503
Bi 0.005 0.282 0.986
Bi 0.510 0.580 0.938
Bi 0.004 0.703 0.596
Bi 0.505 0.436 0.607
Bi 0.004 0.290 0.756
Bi 0.504 0.648 0.710
Bi 0.504 0.084 0.703
Bi 0.504 0.930 0.598
Bi 0.002 0.929 0.762
Bi 0.506 0.391 0.813
Sb 0.507 0.109 0.387
Sb 0.006 0.799 0.330
Sb 0.003 0.092 0.877
Sb 0.504 0.778 0.823
Er has 9 to 14 neighbours at 3.04–4.25 Å; Bi has 4 to 10 neighbours at 3.06–4.00 Å; Sb has 5 to 7 neighbours at 3.04–3.22 Å.

The relaxation of S15 on the coarser k-mesh, printed by the script:
step    energy/eV  volume/Å³  force/(eV/Å)  pressure/GPa  cycles
   1  -2379.61308   1449.985        0.2238         0.482      13
   2  -2379.63475   1479.178        0.2353         -0.49      18
   3  -2379.73395   1473.874        0.1079        -0.227      15
   4  -2379.74299   1466.641        0.0728         0.178      13
   5  -2379.75323   1469.111        0.0278         0.048      13
   6  -2379.72066   1469.111        0.0996         0.034      13
   7  -2379.62787   1439.924        0.0974         1.046      14
   8  -2379.75323   1469.111        0.0283          0.04      12
   9   -2379.6725   1498.689        0.0534        -0.855      14
  10  -2379.75322   1469.735        0.0245         0.012      14
  11  -2379.71738   1469.735         0.088          0.02      12
  12  -2379.62972   1440.535        0.1071         1.023      14
  13  -2379.74407    1469.71        0.0461        -0.014      13
  14  -2379.74985   1469.679        0.0274         0.024      13

VASP's OSZICAR for S15, on the final 8×3×1 k-mesh:
       N       E                     dE             d eps       ncg     rms          rms(c)
DAV:   1    -0.238131864408E+04   -0.23813E+04   -0.16511E+01 16545   0.246E+01    0.474E+00
DAV:   2    -0.237958456514E+04    0.17341E+01   -0.71978E+00 17895   0.154E+01    0.268E+00
DAV:   3    -0.237972897138E+04   -0.14441E+00   -0.14226E+00 18510   0.750E+00    0.196E+00
DAV:   4    -0.237977554007E+04   -0.46569E-01   -0.47553E-01 20595   0.408E+00    0.879E-01
DAV:   5    -0.237978857068E+04   -0.13031E-01   -0.10802E-01 18870   0.217E+00    0.329E-01
DAV:   6    -0.237979143383E+04   -0.28632E-02   -0.27004E-02 20970   0.965E-01    0.144E-01
DAV:   7    -0.237979201765E+04   -0.58381E-03   -0.53467E-03 20070   0.477E-01    0.655E-02
DAV:   8    -0.237979223908E+04   -0.22144E-03   -0.20438E-03 19200   0.245E-01    0.248E-02
DAV:   9    -0.237979228147E+04   -0.42385E-04   -0.56507E-04 15525   0.134E-01    0.140E-02
DAV:  10    -0.237979229140E+04   -0.99321E-05   -0.24121E-04 10350   0.768E-02    0.705E-03
DAV:  11    -0.237979229248E+04   -0.10765E-05   -0.84208E-05  9840   0.594E-02
   1 F= -.23797923E+04 E0= -.23797499E+04  d E =-.848786E-01

S126, as DFT relaxed it:
Cm; a 33.630, b 4.226, c 10.423, α 90.0, β 99.7, γ 90.0
Er 2a 0.511 0.000 0.961
Er 2a 0.897 0.500 0.123
Er 2a 0.874 0.000 0.612
Er 2a 0.765 0.000 0.315
Er 2a 0.791 0.500 0.836
Er 2a 0.654 0.000 0.025
Bi 2a 0.512 0.000 0.324
Bi 2a 0.858 0.000 0.915
Bi 2a 0.922 0.500 0.450
Bi 2a 0.580 0.000 0.771
Bi 2a 0.981 0.000 0.711
Bi 2a 0.969 0.000 0.123
Bi 2a 0.922 0.500 0.814
Bi 2a 0.603 0.000 0.271
Bi 2a 0.562 0.500 0.551
Bi 2a 0.650 0.500 0.479
Bi 2a 0.741 0.000 0.618
Bi 2a 0.695 0.500 0.235
Bi 2a 0.688 0.500 0.809
Bi 2a 0.583 0.500 0.023
Bi 2a 0.745 0.000 0.990
Bi 2a 0.802 0.500 0.536
Sb 2a 0.864 0.000 0.309
Sb 2a 0.804 0.500 0.149
Er has 8 to 11 neighbours at 3.10–4.23 Å; Bi has 5 to 8 neighbours at 3.08–4.10 Å; Sb has 6 or 8 neighbours at 3.08–3.32 Å.

The relaxation of S126 on the coarser k-mesh, printed by the script:
step    energy/eV  volume/Å³  force/(eV/Å)  pressure/GPa  cycles
   1  -1189.39151    719.244        0.2424         0.453      13
   2  -1189.39641    733.721        0.2319        -0.615      16
   3  -1189.48705    728.868        0.1758         -0.08      16
   4  -1189.50418    726.178        0.1937         0.252      14
   5   -1189.5182    728.125        0.0578         0.066      13
   6  -1189.52069    729.652        0.0276        -0.025      13
   7  -1189.52258    729.661        0.0168        -0.005      13
   8  -1189.44407    729.661        0.1366        -0.016      13
   9  -1189.40577    715.164        0.1967         1.032      14
  10  -1189.46994    727.534        0.1305         0.005      15
  11  -1189.48082    727.534        0.2114         0.024      12
  12  -1189.44093    742.181        0.2016        -0.972      16
  13  -1189.52168    728.995        0.0859         0.019      15
  14  -1189.52804    729.471        0.0524         0.016      13
  15  -1189.53245     729.87        0.0494        -0.002      12
  16  -1189.53603    729.891        0.0462         0.021      13
  17  -1189.54407    730.411        0.0618         0.005      13
  18  -1189.55097    731.097        0.1222         0.058      15
  19  -1189.55785    730.935        0.0474         0.019      13
  20  -1189.56031    731.157        0.0316         0.019      13
  21  -1189.54424    731.157        0.1229        -0.023      11
  22  -1189.50247    716.625        0.1222         0.995      13
  23  -1189.55885    730.307        0.0416        -0.018      13
  24  -1189.55972     730.19        0.0267         0.005      12

VASP's OSZICAR for S126, on the final 8×4×2 k-mesh:
       N       E                     dE             d eps       ncg     rms          rms(c)
DAV:   1    -0.118959037693E+04   -0.11896E+04   -0.66503E+00 21660   0.199E+01    0.267E+00
DAV:   2    -0.118959819674E+04   -0.78198E-02   -0.16949E+00 21840   0.190E+01    0.193E+00
DAV:   3    -0.118955021345E+04    0.47983E-01   -0.63619E-01 26685   0.694E+00    0.149E+00
DAV:   4    -0.118957608180E+04   -0.25868E-01   -0.18580E-01 25890   0.268E+00    0.852E-01
DAV:   5    -0.118958169722E+04   -0.56154E-02   -0.34409E-02 23250   0.183E+00    0.334E-01
DAV:   6    -0.118958135296E+04    0.34425E-03   -0.14160E-02 23010   0.119E+00    0.123E-01
DAV:   7    -0.118958156634E+04   -0.21337E-03   -0.41229E-03 26595   0.537E-01    0.585E-02
DAV:   8    -0.118958167379E+04   -0.10745E-03   -0.12757E-03 26010   0.245E-01    0.341E-02
DAV:   9    -0.118958170258E+04   -0.28785E-04   -0.21639E-04 24225   0.117E-01    0.145E-02
DAV:  10    -0.118958170750E+04   -0.49207E-05   -0.30968E-05 14205   0.507E-02
   1 F= -.11895817E+04 E0= -.11895597E+04  d E =-.439797E-01

S147, as DFT relaxed it:
Cm; a 20.802, b 8.516, c 19.634, α 90.0, β 121.7, γ 90.0
Er 2a 0.529 0.000 0.636
Er 2a 0.542 0.000 0.862
Er 4b 0.812 0.737 0.914
Er 4b 0.539 0.244 0.131
Er 2a 0.262 0.000 0.073
Er 4b 0.271 0.757 0.353
Er 2a 0.537 0.500 0.634
Er 2a 0.547 0.500 0.863
Er 2a 0.259 0.500 0.070
Bi 2a 0.368 0.500 0.671
Bi 2a 0.852 0.000 0.819
Bi 2a 0.544 0.500 0.454
Bi 4b 0.679 0.770 0.699
Bi 4b 0.491 0.748 0.724
Bi 4b 0.472 0.750 0.931
Bi 2a 0.675 0.000 0.828
Bi 4b 0.744 0.768 0.514
Bi 4b 0.462 0.772 0.480
Bi 2a 0.634 0.500 0.268
Bi 2a 0.099 0.000 0.055
Bi 4b 0.401 0.747 0.174
Bi 4b 0.591 0.235 0.352
Bi 4b 0.222 0.750 0.171
Bi 2a 0.353 0.000 0.283
Bi 2a 0.343 0.000 0.504
Bi 2a 0.859 0.500 0.811
Bi 2a 0.356 0.500 0.492
Bi 2a 0.676 0.500 0.811
Bi 2a 0.702 0.500 0.604
Bi 2a 0.096 0.500 0.052
Bi 2a 0.357 0.500 0.280
Bi 2a 0.597 0.000 0.499
Bi 2a 0.405 0.500 0.055
Sb 4b 0.675 0.747 0.943
Sb 2a 0.405 0.000 0.057
Sb 2a 0.141 0.500 0.271
Er has 9 to 12 neighbours at 3.06–4.26 Å; Bi has 5 to 8 neighbours at 3.05–3.94 Å; Sb has 6 or 7 neighbours at 3.05–3.20 Å.

The relaxation of S147 on the coarser k-mesh, printed by the script:
step    energy/eV  volume/Å³  force/(eV/Å)  pressure/GPa  cycles
   1  -2379.28725   1455.427        0.2826         0.516      12
   2  -2379.32613   1484.729        0.2688        -0.489      15
   3  -2379.42888   1481.966        0.2171        -0.215      15
   4  -2379.47524   1477.212        0.1024         0.046      14
   5  -2379.47503   1477.948        0.2022         0.111      14
   6  -2379.49511   1479.055        0.0425         -0.04      13
   7  -2379.49725   1478.857        0.0425         0.086      13
   8  -2379.49771   1479.985        0.0143        -0.015      17

VASP's OSZICAR for S147, on the final 5×3×2 k-mesh:
       N       E                     dE             d eps       ncg     rms          rms(c)
DAV:   1    -0.238068300425E+04   -0.23807E+04   -0.13183E+01 20328   0.284E+01    0.458E+00
DAV:   2    -0.238030648879E+04    0.37652E+00   -0.12257E+01 20968   0.244E+01    0.434E+00
DAV:   3    -0.237918758425E+04    0.11189E+01   -0.27448E+00 22576   0.135E+01    0.217E+00
DAV:   4    -0.237933529117E+04   -0.14771E+00   -0.97349E-01 21560   0.578E+00    0.157E+00
DAV:   5    -0.237936696958E+04   -0.31678E-01   -0.29197E-01 24744   0.363E+00    0.970E-01
DAV:   6    -0.237937341952E+04   -0.64499E-02   -0.64805E-02 23336   0.196E+00    0.453E-01
DAV:   7    -0.237937551626E+04   -0.20967E-02   -0.22884E-02 22984   0.106E+00    0.976E-02
DAV:   8    -0.237937625594E+04   -0.73968E-03   -0.93376E-03 25128   0.549E-01    0.704E-02
DAV:   9    -0.237937641731E+04   -0.16137E-03   -0.19147E-03 22704   0.253E-01    0.537E-02
DAV:  10    -0.237937645795E+04   -0.40645E-04   -0.54660E-04 19152   0.142E-01    0.186E-02
DAV:  11    -0.237937646939E+04   -0.11440E-04   -0.16462E-04 13423   0.106E-01    0.134E-02
DAV:  12    -0.237937646696E+04    0.24279E-05   -0.74923E-05 10712   0.609E-02
   1 F= -.23793765E+04 E0= -.23793370E+04  d E =-.789804E-01

S238, as DFT relaxed it:
Cm; a 21.166, b 8.525, c 19.345, α 90.0, β 122.8, γ 90.0
Er 2a 0.053 0.500 0.633
Er 2a 0.078 0.500 0.855
Er 4b 0.340 0.244 0.892
Er 4b 0.566 0.242 0.127
Er 2a 0.801 0.500 0.085
Er 4b 0.770 0.256 0.353
Er 2a 0.051 0.000 0.633
Er 2a 0.078 0.000 0.855
Er 2a 0.801 0.000 0.089
Bi 4b 0.859 0.249 0.654
Bi 4b 0.213 0.252 0.947
Bi 2a 0.387 0.500 0.790
Bi 2a 0.864 0.500 0.514
Bi 4b 0.197 0.244 0.688
Bi 4b 0.007 0.250 0.924
Bi 2a 0.206 0.500 0.812
Bi 2a 0.145 0.500 0.537
Bi 4b 0.952 0.252 0.477
Bi 2a 0.640 0.500 0.271
Bi 2a 0.624 0.500 0.046
Bi 4b 0.941 0.251 0.170
Bi 2a 0.047 0.500 0.331
Bi 4b 0.748 0.254 0.176
Bi 4b 0.176 0.249 0.446
Bi 2a 0.863 0.500 0.301
Bi 2a 0.387 0.000 0.789
Bi 2a 0.863 0.000 0.513
Bi 2a 0.204 0.000 0.814
Bi 2a 0.123 0.000 0.516
Bi 2a 0.626 0.000 0.046
Bi 2a 0.005 0.000 0.309
Bi 2a 0.854 0.000 0.302
Bi 2a 0.930 0.000 0.041
Sb 4b 0.020 0.250 0.720
Sb 2a 0.927 0.500 0.032
Sb 2a 0.648 0.000 0.268
Er has 9 to 11 neighbours at 3.02–4.16 Å; Bi has 4 to 8 neighbours at 2.92–4.10 Å; Sb has 5 neighbours at 2.92–3.33 Å.

The relaxation of S238 on the coarser k-mesh, printed by the script:
step    energy/eV  volume/Å³  force/(eV/Å)  pressure/GPa  cycles
   1  -2378.73757   1438.277        0.2559         0.429      13
   2  -2378.77468   1467.233        0.2547         -0.53      14
   3  -2378.91929   1462.079        0.1192        -0.075      15
   4  -2378.94616   1459.849        0.0847         0.068      14
   5  -2378.95227   1460.651         0.134         0.127      15
   6  -2378.94758   1460.651        0.1367         0.132      12
   7  -2378.89837   1490.053        0.1572        -0.734      16
   8  -2378.94657    1465.74        0.1288        -0.001      15
   9  -2378.96813   1466.578        0.0178         -0.02      13

VASP's OSZICAR for S238, on the final 5×3×2 k-mesh:
       N       E                     dE             d eps       ncg     rms          rms(c)
DAV:   1    -0.237961612553E+04   -0.23796E+04   -0.12922E+01 20835   0.251E+01    0.408E+00
DAV:   2    -0.237928116038E+04    0.33497E+00   -0.83117E+00 21510   0.210E+01    0.341E+00
DAV:   3    -0.237884506177E+04    0.43610E+00   -0.18682E+00 23580   0.996E+00    0.204E+00
DAV:   4    -0.237895465774E+04   -0.10960E+00   -0.82895E-01 23745   0.452E+00    0.115E+00
DAV:   5    -0.237897135457E+04   -0.16697E-01   -0.15376E-01 23760   0.328E+00    0.708E-01
DAV:   6    -0.237897473176E+04   -0.33772E-02   -0.41296E-02 22710   0.159E+00    0.324E-01
DAV:   7    -0.237897558863E+04   -0.85687E-03   -0.16916E-02 23520   0.100E+00    0.892E-02
DAV:   8    -0.237897609366E+04   -0.50503E-03   -0.71258E-03 25230   0.481E-01    0.813E-02
DAV:   9    -0.237897625550E+04   -0.16184E-03   -0.15028E-03 25020   0.199E-01    0.543E-02
DAV:  10    -0.237897628719E+04   -0.31685E-04   -0.28356E-04 20160   0.928E-02    0.200E-02
DAV:  11    -0.237897628576E+04    0.14242E-05   -0.57143E-05 11760   0.603E-02
   1 F= -.23789763E+04 E0= -.23789302E+04  d E =-.922293E-01

S707, as DFT relaxed it:
Cm; a 16.566, b 4.235, c 12.202, α 90.0, β 123.7, γ 90.0
Er 2a 0.204 0.500 0.926
Er 2a 0.915 0.500 0.703
Er 2a 0.591 0.000 0.146
Bi 2a 0.075 0.000 0.693
Bi 2a 0.943 0.000 0.155
Bi 2a 0.031 0.500 0.385
Bi 2a 0.750 0.500 0.153
Bi 2a 0.865 0.000 0.451
Bi 2a 0.255 0.500 0.682
Bi 2a 0.350 0.000 0.912
Bi 2a 0.203 0.000 0.416
Sb 2a 0.043 0.000 0.922
Er has 13 or 14 neighbours at 3.13–4.24 Å; Bi has 5 to 8 neighbours at 2.99–3.96 Å; Sb has 8 neighbours at 2.99–3.38 Å.

The relaxation of S707 on the coarser k-mesh, printed by the script:
step   energy/eV  volume/Å³  force/(eV/Å)  pressure/GPa  cycles
   1  -594.30755    348.493        0.2236         0.606      11
   2  -594.32603    355.507        0.2299        -0.362      16
   3  -594.37053    356.074        0.0829        -0.024      13
   4  -594.37941    356.207        0.0621         0.036      13
   5  -594.38145    356.035        0.0235         0.048      12
   6  -594.38242    356.475        0.0165         -0.01      12
   7  -594.37278    356.475        0.0828        -0.023      11
   8  -594.35589    363.644        0.0909        -0.656      12
   9  -594.37954    356.569        0.0407         0.009      13
  10  -594.38034    356.173        0.0157         0.031      12

VASP's OSZICAR for S707, on the final 8×4×4 k-mesh:
       N       E                     dE             d eps       ncg     rms          rms(c)
DAV:   1    -0.594344287572E+03   -0.59434E+03   -0.33139E+00 18758   0.182E+01    0.176E+00
DAV:   2    -0.594380140094E+03   -0.35853E-01   -0.44211E-01 22450   0.713E+00    0.143E+00
DAV:   3    -0.594390825880E+03   -0.10686E-01   -0.78205E-02 22582   0.260E+00    0.924E-01
DAV:   4    -0.594395020275E+03   -0.41944E-02   -0.15116E-02 22132   0.125E+00    0.782E-02
DAV:   5    -0.594395365604E+03   -0.34533E-03   -0.26466E-03 21392   0.606E-01    0.391E-02
DAV:   6    -0.594395450165E+03   -0.84561E-04   -0.71183E-04 23250   0.233E-01    0.215E-02
DAV:   7    -0.594395466740E+03   -0.16575E-04   -0.16301E-04 20800   0.112E-01    0.984E-03
DAV:   8    -0.594395466683E+03    0.56723E-07   -0.38305E-05 11350   0.681E-02    0.508E-03
DAV:   9    -0.594395464189E+03    0.24944E-05   -0.12212E-05 10800   0.449E-02
   1 F= -.59439546E+03 E0= -.59438031E+03  d E =-.303067E-01

Further known sources of error: the mesh of k-points or wave vectors.
